# A search for the first reaction for F2-2: YbUCr2Se6

Its self-consistent runs, the preliminary ones and those for corrections included. Energies and band edges depend on the program, functional, cutoff and k-points. VASP's pressures are less well converged than its energies
| Program | Functional | Cutoff (eV) | Cell | Å³/atom | k-points | Energy (eV) | Pressure (GPa) | Largest force (eV/Å) |
| --- | --- | --- | --- | --- | --- | --- | --- | --- |
| VASP | r2scan+rvv10 (spin) | 500 | Cr4Se6 | 20.448 | 5 | −159.15712 |  | 0.0260 |
| VASP | r2scan+rvv10 (spin) | 600 | Cr4Se6 | 20.152 | 10 | −159.24291 | 0.026 | 0.0218 |
| VASP | r2scan+rvv10 | 500 | Cr4Se6 | 20.152 | 23 | −151.34299 |  | 0.2298 |
| VASP | r2scan+rvv10 (spin) | 500 | Cr4Se6 | 20.152 | 23 | −159.18014 |  | 0.0368 |
| VASP | r2scan+rvv10 (spin) | 500 | Cr4Se6 | 20.152 | 23 | −159.08318 |  | 0.4838 |
| VASP | r2scan+rvv10 (spin) | 500 | Cr4Se6 | 20.152 | 23 | −159.10933 |  | 0.0883 |
| VASP | r2scan+rvv10 (spin) | 500 | Cr4Se6 | 20.152 | 23 | −159.09112 |  | 0.4607 |
| VASP | r2scan+rvv10 (spin) | 500 | Cr8Se12 | 20.152 | 36 | −318.13685 |  | 0.1858 |
| VASP | r2scan+rvv10 (spin) | 500 | Cr4Se6 | 20.152 | 24 | −159.17714 |  | 0.0370 |
| VASP | r2scan+rvv10 (spin) | 500 | Cr8Se12 | 20.152 | 36 | −318.04771 |  | 0.1329 |
| VASP | r2scan+rvv10 (spin) | 600 | Cr4Se6 | 20.152 | 43 | −159.24755 | 0.060 | 0.0257 |
| VASP | r2scan+rvv10 (spin) | 500 | Yb3Se4 | 27.152 | 12 | −175.20231 |  | 0.0594 |
| VASP | r2scan+rvv10 (spin) | 600 | Yb3Se4 | 26.751 | 19 | −175.27161 | −0.081 | 0.0187 |
| VASP | r2scan+rvv10 | 500 | Yb3Se4 | 26.751 | 42 | −174.81284 |  | 0.1066 |
| VASP | r2scan+rvv10 (spin) | 500 | Yb3Se4 | 26.751 | 42 | −175.20474 |  | 0.0196 |
| VASP | r2scan+rvv10 (spin) | 500 | Yb3Se4 | 26.751 | 42 | −175.19433 |  | 0.0412 |
| VASP | r2scan+rvv10 (spin) | 500 | Yb3Se4 | 26.751 | 42 | −175.19551 |  | 0.0800 |
| VASP | r2scan+rvv10 (spin) | 500 | Yb6Se8 | 26.751 | 36 | −350.39782 |  | 0.0248 |
| VASP | r2scan+rvv10 (spin) | 500 | Yb6Se8 | 26.751 | 21 | −350.38234 |  | 0.1099 |
| VASP | r2scan+rvv10 (spin) | 500 | Yb6Se8 | 26.751 | 21 | −350.38578 |  | 0.0526 |
| VASP | r2scan+rvv10 (spin) | 600 | Yb3Se4 | 26.751 | 80 | −175.27082 | 0.611 | 0.0190 |
| VASP | r2scan+rvv10 (spin) | 500 | U2Cr2Se6 | 22.443 | 11 | −290.08552 |  | 0.0597 |
| VASP | r2scan+rvv10 (spin) | 600 | U2Cr2Se6 | 21.978 | 15 | −289.79633 | 0.001 | 0.0112 |
| VASP | r2scan+rvv10 (spin) | 500 | U2Cr2Se6 | 21.978 | 28 | −290.00997 |  | 0.2441 |
| VASP | r2scan+rvv10 (spin) | 500 | U2Cr2Se6 | 21.978 | 28 | −290.21746 |  | 0.0943 |
| VASP | r2scan+rvv10 (spin) | 500 | U4Cr4Se12 | 21.978 | 28 | −579.79492 |  | 0.1673 |
| VASP | r2scan+rvv10 (spin) | 500 | U2Cr2Se6 | 21.978 | 34 | −290.21905 |  | 0.0920 |
| VASP | r2scan+rvv10 (spin) | 500 | U2Cr2Se6 | 21.978 | 28 | −289.89460 |  | 0.3716 |
| VASP | r2scan+rvv10 (spin) | 500 | U4Cr4Se12 | 21.978 | 28 | −579.88912 |  | 0.2304 |
| VASP | r2scan+rvv10 (spin) | 500 | U4Cr4Se12 | 21.978 | 18 | −580.02547 |  | 0.2422 |
| VASP | r2scan+rvv10 (spin) | 500 | U4Cr4Se12 | 21.978 | 18 | −579.84524 |  | 0.3871 |
| VASP | r2scan+rvv10 (spin) | 600 | U2Cr2Se6 | 21.978 | 52 | −289.79327 | 0.114 | 0.0056 |
| VASP | r2scan+rvv10 (spin) | 500 | Yb4U2Se8 | 23.997 | 6 | −439.23931 |  | 0.1601 |
| VASP | r2scan+rvv10 (spin) | 600 | Yb4U2Se8 | 23.778 | 6 | −439.37738 | 0.022 | 0.0132 |
| VASP | r2scan+rvv10 | 500 | Yb4U2Se8 | 23.778 | 13 | −436.22462 |  | 0.1936 |
| VASP | r2scan+rvv10 (spin) | 500 | Yb4U2Se8 | 23.778 | 13 | −439.26689 |  | 0.0139 |
| VASP | r2scan+rvv10 (spin) | 500 | Yb4U2Se8 | 23.778 | 13 | −439.21433 |  | 0.0039 |
| VASP | r2scan+rvv10 (spin) | 500 | Yb4U2Se8 | 23.774 | 8 | −439.32747 |  | 0.2358 |
| VASP | r2scan+rvv10 (spin) | 500 | Yb4U2Se8 | 23.778 | 6 | −439.26205 |  | 0.0155 |
| VASP | r2scan+rvv10 (spin) | 500 | Yb4U2Se8 | 23.774 | 8 | −439.35397 |  | 0.2091 |
| VASP | r2scan+rvv10 (spin) | 600 | Yb4U2Se8 | 23.774 | 42 | −439.47304 | 0.320 | 0.2055 |
| VASP | r2scan+rvv10 (spin) | 500 | Yb4U2Se8 | 23.774 | 20 | −439.35818 |  | 0.2094 |
| VASP | r2scan+rvv10 (spin) | 500 | Yb4U2Se8 | 23.774 | 20 | −439.30425 |  | 0.2255 |
| VASP | r2scan+rvv10 (spin) | 500 | Yb8U4Se16 | 23.774 | 34 | −878.57755 |  | 0.2478 |
| VASP | r2scan+rvv10 (spin) | 500 | Yb4U2Se8 | 23.774 | 31 | −439.35905 |  | 0.2099 |
| VASP | r2scan+rvv10 (spin) | 500 | U2Se2O2 | 18.151 | 12 | −215.85714 |  | 0.3117 |
| VASP | r2scan+rvv10 (spin) | 600 | U2Se2O2 | 17.821 | 15 | −215.88756 | 0.010 | 0.0009 |
| VASP | r2scan+rvv10 | 500 | U2Se2O2 | 17.821 | 32 | −213.70300 |  | 0.6950 |
| VASP | r2scan+rvv10 (spin) | 500 | U2Se2O2 | 17.821 | 32 | −215.88538 |  | 0.0044 |
| VASP | r2scan+rvv10 (spin) | 500 | U2Se2O2 | 17.821 | 32 | −215.89650 |  | 0.0423 |
| VASP | r2scan+rvv10 (spin) | 500 | U4Se4O4 | 17.821 | 30 | −431.78277 |  | 0.0074 |
| VASP | r2scan+rvv10 (spin) | 500 | U2Se2O2 | 17.821 | 39 | −215.88502 |  | 0.0052 |
| VASP | r2scan+rvv10 (spin) | 500 | U4Se4O4 | 17.821 | 24 | −431.76641 |  | 0.0150 |
| VASP | r2scan+rvv10 (spin) | 500 | U4Se4O4 | 17.821 | 24 | −431.79690 |  | 0.0338 |
| VASP | r2scan+rvv10 (spin) | 600 | U2Se2O2 | 17.821 | 30 | −215.90320 | −0.051 | 0.0442 |
| VASP | r2scan+rvv10 (spin) | 500 | Cr1U1Se4 | 28.397 | 13 | −159.17923 |  | 0.0645 |
| VASP | r2scan+rvv10 (spin) | 600 | Cr1U1Se4 | 25.383 | 20 | −159.32195 | 0.045 | 0.0048 |
| VASP | r2scan+rvv10 (spin) | 600 | Cr1U1Se4 | 25.432 | 13 | −159.32341 | 0.002 | 0.0032 |
| VASP | r2scan+rvv10 (spin) | 600 | Cr1U1Se4 | 25.432 | 46 | −159.32462 | 0.040 | 0.0090 |
| VASP | r2scan+rvv10 | 500 | Cr1U1Se4 | 25.432 | 20 | −156.80502 |  | 0.4344 |
| VASP | r2scan+rvv10 (spin) | 500 | Cr1U1Se4 | 25.432 | 20 | −159.30267 |  | 0.0098 |
| VASP | r2scan+rvv10 (spin) | 500 | Cr1U1Se4 | 25.432 | 20 | −159.19394 |  | 0.1982 |
| VASP | r2scan+rvv10 (spin) | 500 | Cr2U2Se8 | 25.432 | 13 | −318.84604 |  | 0.1709 |
| VASP | r2scan+rvv10 (spin) | 500 | Cr1U1Se4 | 25.432 | 25 | −159.30288 |  | 0.0094 |
| VASP | r2scan+rvv10 (spin) | 500 | Cr2U2Se8 | 25.432 | 20 | −318.82327 |  | 0.0927 |
| VASP | r2scan+rvv10 (spin) | 500 | Cr1U1Se4 | 25.432 | 25 | −159.30286 |  | 0.0097 |
| VASP | r2scan+rvv10 (spin) | 500 | Cr2U2Se8 | 25.432 | 14 | −318.82022 |  | 0.0950 |
| VASP | r2scan+rvv10 (spin) | 500 | Cr2U2Se8 | 25.432 | 14 | −318.83543 |  | 0.1750 |
| VASP | r2scan+rvv10 (spin) | 600 | Cr2U2Se8 | 25.620 | 8 | −318.90151 | 0.029 | 0.0265 |
| VASP | r2scan+rvv10 (spin) | 600 | Cr2U2Se8 | 25.620 | 23 | −318.90380 | 0.059 | 0.0270 |
| VASP | r2scan+rvv10 (spin) | 500 | Cr1U1Se4 | 28.397 | 46 | −159.41663 |  | 0.0765 |
| VASP | r2scan+rvv10 (spin) | 500 | Cr1U1Se4 | 28.397 | 46 | −159.07924 |  | 0.1372 |
| VASP | r2scan+rvv10 (spin) | 500 | Cr2U2Se8 | 28.397 | 37 | −318.63712 |  | 0.1176 |
| VASP | r2scan+rvv10 (spin) | 500 | Cr1U1Se4 | 28.397 | 50 | −159.18028 |  | 0.0634 |
